# More states and competing phases in DFT: Mg3Ga2B4O12

DFT here is VASP in r²SCAN+rVV10.

S3, as DFT relaxed it:
P-1; a 4.668, b 8.088, c 9.761, α 89.8, β 90.0, γ 89.9
Mg 2i 0.500 0.665 0.473
Mg 2i 0.503 0.666 0.773
Mg 2i 0.001 0.832 0.532
Ga 2i 0.003 0.832 0.229
Ga 1d 0.500 0.000 0.000
Ga 1c 0.000 0.500 0.000
B 2i 0.508 0.667 0.120
B 2i 0.009 0.834 0.883
B 2i 0.500 0.000 0.366
B 2i 0.001 0.500 0.367
O 2i 0.870 0.686 0.884
O 2i 0.382 0.154 0.379
O 2i 0.151 0.020 0.125
O 2i 0.203 0.019 0.629
O 2i 0.302 0.842 0.885
O 2i 0.325 0.860 0.372
O 2i 0.647 0.819 0.125
O 2i 0.878 0.659 0.370
O 2i 0.660 0.524 0.117
O 2i 0.707 0.517 0.623
O 2i 0.789 0.336 0.874
O 2i 0.827 0.363 0.376
Mg has 6 O at 1.99–2.19 Å; Ga has 6 O at 1.93–2.08 Å; B has 3 O at 1.36–1.41 Å.

The relaxation of S3 on the coarser k-mesh, printed by the script:
step   energy/eV  volume/Å³  force/(eV/Å)  pressure/GPa  cycles
   1   -376.4589    366.987        0.1462         0.999      14
   2  -376.47389     368.49        0.0049         0.023      11

VASP's OSZICAR for S3, on the final 5×3×3 k-mesh:
       N       E                     dE             d eps       ncg     rms          rms(c)
DAV:   1     0.353217521767E+04    0.35322E+04   -0.12314E+05  7544   0.192E+03
DAV:   2     0.174834108781E+03   -0.33573E+04   -0.30450E+04  8472   0.876E+02
DAV:   3    -0.433551136283E+03   -0.60839E+03   -0.58520E+03 10572   0.326E+02
DAV:   4    -0.472802808832E+03   -0.39252E+02   -0.38704E+02 10856   0.905E+01
DAV:   5    -0.474072529943E+03   -0.12697E+01   -0.12655E+01 11256   0.181E+01
DAV:   6    -0.474162550632E+03   -0.90021E-01   -0.89999E-01 14664   0.367E+00    0.307E+01
DAV:   7    -0.398382812075E+03    0.75780E+02   -0.61237E+00  9496   0.228E+01    0.297E+01
DAV:   8    -0.375700158899E+03    0.22683E+02   -0.60386E+01 13688   0.469E+01    0.105E+01
DAV:   9    -0.376386188866E+03   -0.68603E+00   -0.98892E+00 12896   0.148E+01    0.115E+01
DAV:  10    -0.376325952729E+03    0.60236E-01   -0.48174E-01 11576   0.513E+00    0.101E+01
DAV:  11    -0.376820145540E+03   -0.49419E+00   -0.26843E+00  9896   0.721E+00    0.397E+00
DAV:  12    -0.376551240189E+03    0.26891E+00   -0.12584E+00 13304   0.702E+00    0.200E+00
DAV:  13    -0.376554907994E+03   -0.36678E-02   -0.92734E-02 11968   0.146E+00    0.217E+00
DAV:  14    -0.376493815542E+03    0.61092E-01   -0.94857E-02 12720   0.224E+00    0.151E+00
DAV:  15    -0.376479310303E+03    0.14505E-01   -0.16962E-01 12784   0.241E+00    0.103E+00
DAV:  16    -0.376480085678E+03   -0.77538E-03   -0.20483E-02 11852   0.921E-01    0.977E-01
DAV:  17    -0.376485189806E+03   -0.51041E-02   -0.11454E-02 12088   0.613E-01    0.962E-01
DAV:  18    -0.376479768972E+03    0.54208E-02   -0.94451E-03 11360   0.468E-01    0.909E-01
DAV:  19    -0.376479941211E+03   -0.17224E-03   -0.56503E-04 11784   0.941E-02    0.972E-01
DAV:  20    -0.376478667778E+03    0.12734E-02   -0.15778E-03 11096   0.232E-01    0.772E-01
DAV:  21    -0.376478145799E+03    0.52198E-03   -0.29766E-03 11788   0.286E-01    0.513E-01
DAV:  22    -0.376478095280E+03    0.50519E-04   -0.21209E-04 10880   0.778E-02    0.488E-01
DAV:  23    -0.376477895391E+03    0.19989E-03   -0.12653E-04 10944   0.775E-02    0.400E-01
DAV:  24    -0.376477853865E+03    0.41526E-04   -0.24501E-05  6492   0.251E-02    0.387E-01
DAV:  25    -0.376477855637E+03   -0.17721E-05   -0.68921E-06  6192   0.292E-02
   1 F= -.37647786E+03 E0= -.37647786E+03  d E =-.126371E-14

S5, as DFT relaxed it:
P1; a 4.669, b 10.828, c 12.354, α 65.9, β 79.2, γ 77.6
Mg 0.835 0.492 0.836
Mg 0.259 0.555 0.927
Mg 0.501 0.496 0.502
Mg 0.398 0.795 0.401
Mg 0.927 0.551 0.594
Mg 0.030 0.251 0.695
Mg 0.165 0.497 0.169
Mg 0.064 0.796 0.070
Mg 0.589 0.557 0.260
Ga 0.548 0.023 0.882
Ga 0.737 0.795 0.736
Ga 0.357 0.252 0.027
Ga 0.215 0.022 0.548
Ga 0.879 0.019 0.218
Ga 0.691 0.252 0.362
B 0.334 0.658 0.670
B 0.942 0.144 0.954
B 0.151 0.902 0.810
B 0.422 0.392 0.759
B 0.003 0.652 0.339
B 0.629 0.139 0.621
B 0.799 0.907 0.477
B 0.094 0.387 0.427
B 0.672 0.654 0.005
B 0.282 0.148 0.284
B 0.471 0.911 0.141
B 0.758 0.387 0.095
O 0.488 0.397 0.864
O 0.267 0.648 0.571
O 0.441 0.139 0.719
O 0.342 0.898 0.711
O 0.639 0.401 0.665
O 0.626 0.651 0.686
O 0.840 0.141 0.859
O 0.855 0.896 0.814
O 0.132 0.400 0.746
O 0.115 0.652 0.766
O 0.239 0.150 0.949
O 0.253 0.906 0.905
O 0.159 0.398 0.526
O 0.938 0.644 0.238
O 0.089 0.148 0.384
O 0.988 0.910 0.378
O 0.313 0.392 0.331
O 0.293 0.646 0.352
O 0.516 0.146 0.521
O 0.503 0.909 0.481
O 0.801 0.392 0.413
O 0.786 0.646 0.434
O 0.926 0.137 0.615
O 0.913 0.899 0.577
O 0.824 0.393 0.197
O 0.605 0.651 0.900
O 0.752 0.151 0.053
O 0.656 0.907 0.042
O 0.976 0.395 0.999
O 0.961 0.645 0.019
O 0.176 0.151 0.186
O 0.174 0.910 0.147
O 0.466 0.396 0.079
O 0.454 0.644 0.098
O 0.578 0.150 0.282
O 0.580 0.910 0.238
Mg has 6 O at 1.97–2.22 Å; Ga has 6 O at 1.93–2.09 Å; B has 3 O at 1.35–1.41 Å.

The relaxation of S5 on the coarser k-mesh, printed by the script:
step   energy/eV  volume/Å³  force/(eV/Å)  pressure/GPa  cycles
   1  -564.59499    551.109        0.1605          1.02      32
   2  -564.61784    553.288        0.0098        -0.029      12

VASP's OSZICAR for S5, on the final 5×3×2 k-mesh:
       N       E                     dE             d eps       ncg     rms          rms(c)
DAV:   1    -0.564664772330E+03   -0.56466E+03   -0.10871E+01  9660   0.175E+01    0.293E+00
DAV:   2    -0.564625442513E+03    0.39330E-01   -0.94573E-01 12880   0.544E+00    0.349E+00
DAV:   3    -0.564637389535E+03   -0.11947E-01   -0.12142E-01 13310   0.123E+00    0.376E+00
DAV:   4    -0.564636692743E+03    0.69679E-03   -0.96476E-03 14580   0.341E-01    0.466E+00
DAV:   5    -0.564630434954E+03    0.62578E-02   -0.65380E-02 13530   0.106E+00    0.440E-01
DAV:   6    -0.564630459080E+03   -0.24127E-04   -0.72727E-03 13460   0.436E-01    0.435E-01
DAV:   7    -0.564630016305E+03    0.44278E-03   -0.12012E-03 14220   0.109E-01    0.427E-01
DAV:   8    -0.564629839867E+03    0.17644E-03   -0.94075E-05  9710   0.360E-02    0.365E-01
DAV:   9    -0.564628773544E+03    0.10663E-02   -0.38608E-04 13800   0.990E-02    0.199E-01
DAV:  10    -0.564628776223E+03   -0.26790E-05   -0.58070E-05  8050   0.642E-02
   1 F= -.56462878E+03 E0= -.56462878E+03  d E =-.553846E-23

S10, as DFT relaxed it:
P-3; a 4.684, b 4.684, c 9.754, α 90.0, β 90.0, γ 120.0
Mg 2d 0.333 0.667 0.469
Mg 1a 0.000 0.000 0.000
Ga 2d 0.333 0.667 0.776
B 2d 0.667 0.333 0.871
B 2c 0.000 0.000 0.366
O 6g 0.314 0.040 0.375
O 6g 0.626 0.960 0.130
Mg has 6 O at 2.02–2.16 Å; Ga has 6 O at 1.90–2.12 Å; B has 3 O at 1.37–1.39 Å.

The relaxation of S10 on the coarser k-mesh, printed by the script:
step   energy/eV  volume/Å³  force/(eV/Å)  pressure/GPa  cycles
   1  -188.15584    184.794        0.1922         0.997      17
   2  -188.16568    185.371        0.0065        -0.006      13

VASP's OSZICAR for S10, on the final 6×6×3 k-mesh:
       N       E                     dE             d eps       ncg     rms          rms(c)
DAV:   1    -0.188176615807E+03   -0.18818E+03   -0.42235E+00  4840   0.198E+01    0.188E+00
DAV:   2    -0.188164949994E+03    0.11666E-01   -0.36685E-01  6080   0.649E+00    0.213E+00
DAV:   3    -0.188169715405E+03   -0.47654E-02   -0.46658E-02  6152   0.144E+00    0.220E+00
DAV:   4    -0.188171444294E+03   -0.17289E-02   -0.11557E-02  6880   0.767E-01    0.153E+00
DAV:   5    -0.188166857195E+03    0.45871E-02   -0.13849E-02  6656   0.728E-01    0.101E+00
DAV:   6    -0.188167431996E+03   -0.57480E-03   -0.64657E-03  5736   0.609E-01    0.142E-01
DAV:   7    -0.188167485730E+03   -0.53734E-04   -0.49056E-04  5704   0.133E-01    0.113E-01
DAV:   8    -0.188167541522E+03   -0.55792E-04   -0.47765E-05  5768   0.484E-02    0.125E-01
DAV:   9    -0.188167108448E+03    0.43307E-03   -0.24471E-04  6336   0.163E-01    0.251E-01
DAV:  10    -0.188167124196E+03   -0.15749E-04   -0.37120E-05  4844   0.377E-02    0.268E-01
DAV:  11    -0.188167225260E+03   -0.10106E-03   -0.23518E-05  4684   0.443E-02    0.243E-01
DAV:  12    -0.188167377454E+03   -0.15219E-03   -0.60413E-06  3632   0.168E-02    0.168E-01
DAV:  13    -0.188167452329E+03   -0.74875E-04   -0.16707E-06  3244   0.155E-02    0.122E-01
DAV:  14    -0.188167546229E+03   -0.93899E-04   -0.39065E-06  3124   0.273E-02    0.600E-02
DAV:  15    -0.188167588709E+03   -0.42480E-04   -0.68584E-06  3048   0.126E-02    0.331E-02
DAV:  16    -0.188167579420E+03    0.92894E-05   -0.14776E-06  3028   0.145E-02    0.382E-02
DAV:  17    -0.188167608928E+03   -0.29509E-04   -0.77926E-07  3016   0.954E-03    0.201E-02
DAV:  18    -0.188167632771E+03   -0.23842E-04   -0.10365E-06  3032   0.472E-03    0.592E-03
DAV:  19    -0.188167635907E+03   -0.31367E-05   -0.19004E-07  2928   0.501E-03
   1 F= -.18816764E+03 E0= -.18816764E+03  d E =-.925726E-18

S26, as DFT relaxed it:
Cm; a 17.893, b 9.512, c 7.629, α 90.0, β 107.7, γ 90.0
Mg 2a 0.834 0.500 0.500
Mg 2a 0.518 0.000 0.835
Mg 4b 0.833 0.836 0.503
Mg 4b 0.647 0.839 0.161
Mg 4b 0.516 0.330 0.836
Mg 2a 0.853 0.000 0.824
Ga 2a 0.647 0.500 0.161
Ga 4b 0.815 0.668 0.175
Ga 4b 0.852 0.333 0.822
Ga 2a 0.818 0.000 0.173
B 4b 0.975 0.334 0.484
B 4b 0.683 0.662 0.833
B 4b 0.983 0.333 0.164
B 4b 0.690 0.662 0.512
B 2a 0.684 0.000 0.839
B 2a 0.691 0.000 0.516
B 2a 0.976 0.000 0.493
B 2a 0.987 0.000 0.177
O 4b 0.892 0.337 0.425
O 2a 0.768 0.500 0.225
O 4b 0.638 0.658 0.952
O 4b 0.512 0.834 0.664
O 4b 0.902 0.338 0.085
O 4b 0.763 0.663 0.912
O 4b 0.652 0.663 0.644
O 4b 0.513 0.829 0.351
O 2a 0.894 0.500 0.768
O 4b 0.772 0.664 0.567
O 4b 0.653 0.658 0.327
O 4b 0.528 0.831 0.048
O 4b 0.772 0.833 0.230
O 2a 0.637 0.000 0.953
O 2a 0.763 0.000 0.918
O 2a 0.653 0.000 0.650
O 4b 0.896 0.826 0.767
O 2a 0.773 0.000 0.570
O 2a 0.652 0.000 0.335
O 2a 0.893 0.000 0.429
O 2a 0.511 0.500 0.674
O 2a 0.908 0.000 0.091
O 2a 0.517 0.500 0.365
O 2a 0.534 0.500 0.063
Mg has 5 or 6 O at 1.94–2.32 Å; Ga has 5 or 6 O at 1.81–2.16 Å; B has 3 O at 1.33–1.42 Å.

The relaxation of S26 on the coarser k-mesh, printed by the script:
step   energy/eV  volume/Å³  force/(eV/Å)  pressure/GPa  cycles
   1   -563.6795    619.211        0.2726         0.679      18
   2  -563.71538    618.377        0.0363        -0.018      12

VASP's OSZICAR for S26, on the final 3×3×3 k-mesh:
       N       E                     dE             d eps       ncg     rms          rms(c)
DAV:   1    -0.563764595684E+03   -0.56376E+03   -0.10859E+01  6345   0.168E+01    0.302E+00
DAV:   2    -0.563718438947E+03    0.46157E-01   -0.99742E-01  9135   0.523E+00    0.447E+00
DAV:   3    -0.563729584083E+03   -0.11145E-01   -0.84904E-02  8070   0.104E+00    0.456E+00
DAV:   4    -0.563732768544E+03   -0.31845E-02   -0.35276E-02  9690   0.131E+00    0.299E+00
DAV:   5    -0.563717961336E+03    0.14807E-01   -0.54418E-02  8205   0.928E-01    0.323E+00
DAV:   6    -0.563717763307E+03    0.19803E-03   -0.18505E-02  9255   0.949E-01    0.692E-01
DAV:   7    -0.563717874403E+03   -0.11110E-03   -0.25535E-03  8355   0.192E-01    0.542E-01
DAV:   8    -0.563717673029E+03    0.20137E-03   -0.38864E-04  9450   0.128E-01    0.432E-01
DAV:   9    -0.563717693858E+03   -0.20829E-04   -0.70301E-04  8940   0.244E-01    0.253E-01
DAV:  10    -0.563717861085E+03   -0.16723E-03   -0.40728E-04  8625   0.112E-01    0.148E-01
DAV:  11    -0.563717891729E+03   -0.30644E-04   -0.41349E-05  5310   0.276E-02    0.136E-01
DAV:  12    -0.563718054556E+03   -0.16283E-03   -0.16878E-05  5055   0.446E-02    0.593E-02
DAV:  13    -0.563718220056E+03   -0.16550E-03   -0.26992E-05  5025   0.386E-02    0.227E-02
DAV:  14    -0.563718197289E+03    0.22767E-04   -0.14228E-05  4635   0.273E-02    0.120E-02
DAV:  15    -0.563718184565E+03    0.12724E-04   -0.52641E-06  4350   0.842E-03
   1 F= -.56371818E+03 E0= -.56371818E+03  d E =-.250286E-22

S27, as DFT relaxed it:
P1; a 6.151, b 7.587, c 8.765, α 73.6, β 89.1, γ 81.1
Mg 0.669 0.759 0.004
Mg 0.051 0.338 0.629
Mg 0.802 0.189 0.365
Mg 0.171 0.760 0.004
Mg 0.511 0.420 0.011
Mg 0.296 0.186 0.366
Ga 0.828 0.111 0.987
Ga 0.013 0.412 0.015
Ga 0.328 0.112 0.987
Ga 0.554 0.342 0.634
B 0.341 0.959 0.709
B 0.580 0.898 0.286
B 0.266 0.635 0.717
B 0.503 0.573 0.298
B 0.833 0.960 0.709
B 0.080 0.890 0.287
B 0.762 0.636 0.715
B 0.006 0.564 0.293
O 0.880 0.920 0.871
O 0.616 0.948 0.119
O 0.535 0.719 0.355
O 0.322 0.137 0.615
O 0.210 0.585 0.876
O 0.955 0.605 0.130
O 0.528 0.394 0.398
O 0.319 0.811 0.651
O 0.054 0.246 0.873
O 0.795 0.274 0.121
O 0.579 0.023 0.365
O 0.282 0.506 0.635
O 0.381 0.919 0.873
O 0.115 0.945 0.121
O 0.037 0.709 0.351
O 0.808 0.141 0.615
O 0.722 0.583 0.877
O 0.453 0.607 0.138
O 0.027 0.386 0.386
O 0.812 0.815 0.648
O 0.556 0.243 0.866
O 0.283 0.274 0.121
O 0.078 0.011 0.370
O 0.766 0.511 0.631
Mg has 6 O at 1.95–2.36 Å; Ga has 6 O at 1.90–2.31 Å; B has 3 O at 1.32–1.43 Å.

The relaxation of S27 on the coarser k-mesh, printed by the script:
step   energy/eV  volume/Å³  force/(eV/Å)  pressure/GPa  cycles
   1  -376.06781    387.157        0.2737         1.252      33
   2  -376.08945    388.493        0.0148        -0.359      12
   3  -376.08986    387.567        0.0133        -0.062      13

VASP's OSZICAR for S27, on the final 4×3×3 k-mesh:
       N       E                     dE             d eps       ncg     rms          rms(c)
DAV:   1    -0.376131294490E+03   -0.37613E+03   -0.73857E+00  7928   0.176E+01    0.233E+00
DAV:   2    -0.376107951902E+03    0.23343E-01   -0.59831E-01 10752   0.507E+00    0.338E+00
DAV:   3    -0.376114937174E+03   -0.69853E-02   -0.64000E-02 10040   0.124E+00    0.344E+00
DAV:   4    -0.376122262119E+03   -0.73249E-02   -0.34809E-02 11248   0.297E+00    0.252E+00
DAV:   5    -0.376117236843E+03    0.50253E-02   -0.44192E-02 11128   0.159E+00    0.197E+00
DAV:   6    -0.376108065036E+03    0.91718E-02   -0.32144E-02 10744   0.251E+00    0.394E-01
DAV:   7    -0.376108182288E+03   -0.11725E-03   -0.57606E-03 10240   0.503E-01    0.276E-01
DAV:   8    -0.376108639443E+03   -0.45716E-03   -0.16681E-03 10712   0.510E-01    0.392E-01
DAV:   9    -0.376108108283E+03    0.53116E-03   -0.86983E-04 10424   0.435E-01    0.304E-01
DAV:  10    -0.376107812027E+03    0.29626E-03   -0.78749E-04 10624   0.426E-01    0.187E-01
DAV:  11    -0.376107857660E+03   -0.45632E-04   -0.62684E-04 11176   0.288E-01    0.100E-01
DAV:  12    -0.376107921040E+03   -0.63380E-04   -0.28949E-04  7224   0.840E-02    0.734E-02
DAV:  13    -0.376107946934E+03   -0.25894E-04   -0.33029E-05  6672   0.326E-02    0.608E-02
DAV:  14    -0.376108030900E+03   -0.83966E-04   -0.10234E-04  6424   0.213E-01    0.730E-03
DAV:  15    -0.376108039617E+03   -0.87176E-05   -0.44708E-05  7108   0.420E-02
   1 F= -.37610804E+03 E0= -.37610804E+03  d E =-.106426E-19

S39, as DFT relaxed it:
P1; a 3.066, b 12.046, c 16.391, α 102.9, β 91.9, γ 96.7
Mg 0.978 0.497 0.999
Mg 0.142 0.878 0.993
Mg 0.749 0.118 0.009
Mg 0.339 0.169 0.335
Mg 0.590 0.548 0.324
Mg 0.151 0.788 0.341
Mg 0.661 0.833 0.667
Mg 0.886 0.213 0.659
Mg 0.436 0.453 0.675
Ga 0.549 0.621 0.891
Ga 0.428 0.376 0.109
Ga 0.906 0.290 0.225
Ga 0.775 0.045 0.443
Ga 0.242 0.956 0.557
Ga 0.080 0.710 0.777
B 0.996 0.387 0.823
B 0.505 0.714 0.068
B 0.258 0.280 0.932
B 0.139 0.610 0.176
B 0.332 0.056 0.157
B 0.073 0.386 0.402
B 0.629 0.952 0.266
B 0.325 0.279 0.512
B 0.693 0.723 0.489
B 0.382 0.050 0.735
B 0.939 0.616 0.599
B 0.629 0.943 0.845
O 0.977 0.495 0.878
O 0.096 0.723 0.897
O 0.622 0.813 0.048
O 0.941 0.377 0.739
O 0.422 0.383 0.992
O 0.538 0.611 0.007
O 0.320 0.698 0.141
O 0.081 0.297 0.857
O 0.875 0.274 0.104
O 0.008 0.502 0.121
O 0.094 0.624 0.260
O 0.259 0.181 0.953
O 0.333 0.165 0.213
O 0.457 0.392 0.230
O 0.078 0.486 0.381
O 0.241 0.043 0.074
O 0.772 0.056 0.327
O 0.905 0.283 0.342
O 0.247 0.370 0.477
O 0.436 0.967 0.192
O 0.226 0.943 0.437
O 0.338 0.171 0.456
O 0.381 0.290 0.595
O 0.665 0.853 0.286
O 0.669 0.830 0.545
O 0.792 0.058 0.563
O 0.377 0.150 0.715
O 0.649 0.713 0.405
O 0.091 0.719 0.660
O 0.230 0.947 0.674
O 0.547 0.034 0.811
O 0.774 0.632 0.523
O 0.529 0.608 0.771
O 0.652 0.836 0.789
O 0.674 0.954 0.929
O 0.945 0.516 0.620
Mg has 6 O at 1.98–2.23 Å; Ga has 6 O at 1.94–2.17 Å; B has 3 O at 1.32–1.43 Å.

The relaxation of S39 on the coarser k-mesh, printed by the script:
step   energy/eV  volume/Å³  force/(eV/Å)  pressure/GPa  cycles
   1  -564.01354    584.466        0.2918         0.892      21
   2  -564.04421    584.866        0.0233        -0.012      13

VASP's OSZICAR for S39, on the final 8×2×2 k-mesh:
       N       E                     dE             d eps       ncg     rms          rms(c)
DAV:   1    -0.564121848589E+03   -0.56412E+03   -0.11116E+01 12550   0.177E+01    0.292E+00
DAV:   2    -0.564078292919E+03    0.43556E-01   -0.93789E-01 16850   0.506E+00    0.427E+00
DAV:   3    -0.564091077081E+03   -0.12784E-01   -0.91695E-02 16050   0.115E+00    0.454E+00
DAV:   4    -0.564089443276E+03    0.16338E-02   -0.26670E-02 17670   0.189E+00    0.612E+00
DAV:   5    -0.564114411681E+03   -0.24968E-01   -0.37896E-01 17390   0.744E+00    0.500E+00
DAV:   6    -0.564083912378E+03    0.30499E-01   -0.65244E-02 17080   0.235E+00    0.328E+00
DAV:   7    -0.564074103859E+03    0.98085E-02   -0.39175E-02 17660   0.183E+00    0.140E+00
DAV:   8    -0.564075620471E+03   -0.15166E-02   -0.14004E-02 14840   0.525E-01    0.974E-01
DAV:   9    -0.564076330831E+03   -0.71036E-03   -0.24703E-03 16400   0.207E-01    0.716E-01
DAV:  10    -0.564076398857E+03   -0.68026E-04   -0.18179E-03 16510   0.540E-01    0.361E-01
DAV:  11    -0.564076586558E+03   -0.18770E-03   -0.52649E-04 14630   0.845E-02    0.316E-01
DAV:  12    -0.564076731509E+03   -0.14495E-03   -0.59460E-05 10000   0.867E-02    0.239E-01
DAV:  13    -0.564077239191E+03   -0.50768E-03   -0.72524E-04 17180   0.316E-01    0.457E-02
DAV:  14    -0.564077220467E+03    0.18724E-04   -0.88675E-05 11280   0.601E-02
   1 F= -.56407722E+03 E0= -.56407722E+03  d E =-.471503E-19

S40, as DFT relaxed it:
P1; a 3.075, b 7.634, c 9.049, α 109.8, β 98.9, γ 99.0
Mg 0.265 0.338 0.011
Mg 0.573 0.995 0.991
Mg 0.582 0.725 0.361
Ga 0.293 0.603 0.636
Ga 0.915 0.665 0.001
B 0.979 0.332 0.299
B 0.737 0.313 0.710
B 0.115 0.010 0.287
B 0.869 0.997 0.706
O 0.786 0.280 0.138
O 0.397 0.713 0.864
O 0.724 0.435 0.627
O 0.092 0.524 0.399
O 0.104 0.946 0.121
O 0.724 0.381 0.870
O 0.789 0.130 0.638
O 0.075 0.198 0.360
O 0.441 0.616 0.116
O 0.059 0.058 0.867
O 0.752 0.803 0.612
O 0.144 0.893 0.366
Mg has 5 or 6 O at 1.95–2.13 Å; Ga has 5 or 6 O at 1.90–2.14 Å; B has 3 O at 1.33–1.41 Å.

The relaxation of S40 on the coarser k-mesh, printed by the script:
step   energy/eV  volume/Å³  force/(eV/Å)  pressure/GPa  cycles
   1  -188.02254    192.421        0.2112         0.918      10
   2  -188.03391     192.18        0.0406        -0.013      12
   3  -188.03416    192.341        0.0254        -0.044      12

VASP's OSZICAR for S40, on the final 8×4×3 k-mesh:
       N       E                     dE             d eps       ncg     rms          rms(c)
DAV:   1    -0.188062211873E+03   -0.18806E+03   -0.36507E+00 11000   0.169E+01    0.169E+00
DAV:   2    -0.188045142629E+03    0.17069E-01   -0.29717E-01 14776   0.464E+00    0.246E+00
DAV:   3    -0.188048119747E+03   -0.29771E-02   -0.22869E-02 13432   0.862E-01    0.244E+00
DAV:   4    -0.188047539879E+03    0.57987E-03   -0.16251E-02 15208   0.980E-01    0.876E-01
DAV:   5    -0.188044246258E+03    0.32936E-02   -0.72251E-03 15656   0.629E-01    0.438E-01
DAV:   6    -0.188044399529E+03   -0.15327E-03   -0.17125E-03 13472   0.285E-01    0.205E-01
DAV:   7    -0.188044335574E+03    0.63956E-04   -0.20063E-04 15832   0.959E-02    0.118E-01
DAV:   8    -0.188044312281E+03    0.23293E-04   -0.14228E-04 13976   0.132E-01    0.307E-02
DAV:   9    -0.188044370334E+03   -0.58053E-04   -0.40345E-05 11360   0.380E-02    0.682E-03
DAV:  10    -0.188044366306E+03    0.40279E-05   -0.15926E-06  8308   0.170E-02
   1 F= -.18804437E+03 E0= -.18804437E+03  d E =-.132137E-16

S49, as DFT relaxed it:
P1; a 3.077, b 7.614, c 25.655, α 81.8, β 88.2, γ 81.7
Mg 0.234 0.637 0.666
Mg 0.167 0.903 0.542
Mg 0.641 0.177 0.454
Mg 0.544 0.439 0.336
Mg 0.800 0.065 0.211
Mg 0.335 0.871 0.124
Mg 0.588 0.485 0.000
Mg 0.823 0.090 0.876
Mg 0.299 0.371 0.791
Ga 0.627 0.960 0.656
Ga 0.196 0.118 0.335
Ga 0.869 0.784 0.331
Ga 0.899 0.827 0.005
Ga 0.272 0.145 0.996
Ga 0.839 0.313 0.676
B 0.594 0.245 0.568
B 0.064 0.520 0.429
B 0.725 0.563 0.571
B 0.226 0.834 0.432
B 0.217 0.377 0.238
B 0.765 0.232 0.097
B 0.369 0.700 0.235
B 0.913 0.557 0.096
B 0.244 0.430 0.903
B 0.742 0.711 0.761
B 0.392 0.754 0.905
B 0.875 0.029 0.764
O 0.528 0.207 0.623
O 0.960 0.556 0.374
O 0.165 0.662 0.452
O 0.616 0.111 0.538
O 0.800 0.533 0.626
O 0.308 0.866 0.376
O 0.199 0.968 0.461
O 0.637 0.418 0.548
O 0.163 0.884 0.624
O 0.651 0.193 0.373
O 0.086 0.353 0.452
O 0.722 0.728 0.546
O 0.096 0.359 0.292
O 0.700 0.243 0.042
O 0.816 0.388 0.116
O 0.246 0.236 0.213
O 0.427 0.687 0.291
O 0.023 0.581 0.041
O 0.888 0.697 0.121
O 0.320 0.544 0.216
O 0.781 0.013 0.294
O 0.352 0.916 0.040
O 0.787 0.072 0.128
O 0.350 0.861 0.205
O 0.160 0.389 0.958
O 0.668 0.740 0.706
O 0.833 0.856 0.784
O 0.277 0.299 0.872
O 0.485 0.727 0.960
O 0.941 0.067 0.709
O 0.852 0.162 0.794
O 0.294 0.605 0.885
O 0.815 0.062 0.960
O 0.304 0.390 0.709
O 0.744 0.546 0.787
O 0.376 0.917 0.879
Mg has 6 O at 1.96–2.26 Å; Ga has 5 or 6 O at 1.84–2.20 Å; B has 3 O at 1.32–1.44 Å.

The relaxation of S49 on the coarser k-mesh, printed by the script:
step   energy/eV  volume/Å³  force/(eV/Å)  pressure/GPa  cycles
   1  -563.84315    589.345        0.2784         0.872      30
   2  -563.88016    588.543        0.0389        -0.079      12

VASP's OSZICAR for S49, on the final 8×3×1 k-mesh:
       N       E                     dE             d eps       ncg     rms          rms(c)
DAV:   1    -0.563949971525E+03   -0.56395E+03   -0.11100E+01  8150   0.178E+01    0.295E+00
DAV:   2    -0.563909070237E+03    0.40901E-01   -0.91409E-01 11090   0.526E+00    0.429E+00
DAV:   3    -0.563922795610E+03   -0.13725E-01   -0.95286E-02 10290   0.117E+00    0.466E+00
DAV:   4    -0.563924610049E+03   -0.18144E-02   -0.65117E-02 11420   0.289E+00    0.593E+00
DAV:   5    -0.564017853760E+03   -0.93244E-01   -0.37351E-01 11180   0.570E+00    0.114E+01
DAV:   6    -0.563907148223E+03    0.11071E+00   -0.10837E+00 11010   0.925E+00    0.479E+00
DAV:   7    -0.564074751359E+03   -0.16760E+00   -0.57473E-01 10730   0.609E+00    0.128E+01
DAV:   8    -0.563969009980E+03    0.10574E+00   -0.11679E-01 11280   0.276E+00    0.771E+00
DAV:   9    -0.563949312280E+03    0.19698E-01   -0.23030E-02 11540   0.826E-01    0.613E+00
DAV:  10    -0.563943383450E+03    0.59288E-02   -0.41163E-03 11490   0.296E-01    0.565E+00
DAV:  11    -0.563927688891E+03    0.15695E-01   -0.63449E-03 11110   0.731E-01    0.478E+00
DAV:  12    -0.563904140891E+03    0.23548E-01   -0.71882E-02 11050   0.247E+00    0.171E+00
DAV:  13    -0.563906489183E+03   -0.23483E-02   -0.15864E-02  8135   0.460E-01    0.149E+00
DAV:  14    -0.563906870084E+03   -0.38090E-03   -0.11301E-03 11135   0.305E-01    0.104E+00
DAV:  15    -0.563908066879E+03   -0.11968E-02   -0.82535E-04 11105   0.264E-01    0.398E-01
DAV:  16    -0.563909596567E+03   -0.15297E-02   -0.15124E-03 11090   0.417E-01    0.309E-01
DAV:  17    -0.563909561877E+03    0.34690E-04   -0.58528E-04  8195   0.748E-02    0.266E-01
DAV:  18    -0.563909033524E+03    0.52835E-03   -0.11807E-04  6370   0.130E-01    0.805E-02
DAV:  19    -0.563908998721E+03    0.34803E-04   -0.81489E-05  5765   0.108E-01    0.388E-02
DAV:  20    -0.563908980640E+03    0.18082E-04   -0.13354E-05  5440   0.200E-02
   1 F= -.56390898E+03 E0= -.56390898E+03  d E =-.511754E-18

Mg4Ga3B5O16, as DFT relaxed it:
P21; a 4.398, b 5.812, c 19.425, α 90.0, β 93.0, γ 90.0
Mg 2a 0.482 0.148 0.360
Mg 2a 0.012 0.148 0.614
Mg 2a 0.595 0.163 0.870
Mg 2a 0.888 0.140 0.104
Ga 2a 0.500 0.898 0.500
Ga 2a 0.057 0.398 0.754
Ga 2a 0.942 0.399 0.245
B 2a 0.537 0.648 0.292
B 2a 0.075 0.148 0.453
B 2a 0.658 0.650 0.802
B 2a 0.662 0.888 0.977
B 2a 0.166 0.112 0.970
O 2a 0.243 0.148 0.527
O 2a 0.315 0.941 0.677
O 2a 0.251 0.648 0.545
O 2a 0.315 0.355 0.676
O 2a 0.212 0.648 0.291
O 2a 0.208 0.940 0.421
O 2a 0.210 0.148 0.273
O 2a 0.208 0.355 0.421
O 2a 0.232 0.162 0.042
O 2a 0.194 0.940 0.168
O 2a 0.153 0.580 0.046
O 2a 0.197 0.358 0.169
O 2a 0.331 0.647 0.801
O 2a 0.353 0.925 0.943
O 2a 0.327 0.150 0.783
O 2a 0.293 0.344 0.945
Mg has 6 O at 1.98–2.28 Å; Ga has 6 O at 1.92–2.07 Å; B has 4 O at 1.43–1.61 Å.

The relaxation of Mg4Ga3B5O16 on the coarser k-mesh, printed by the script:
step   energy/eV  volume/Å³  force/(eV/Å)  pressure/GPa  cycles
   1  -503.10448     493.96        0.3001         1.556      24
   2  -503.15135    495.812        0.0175          0.01      12

VASP's OSZICAR for Mg4Ga3B5O16, on the final 5×4×2 k-mesh:
       N       E                     dE             d eps       ncg     rms          rms(c)
DAV:   1    -0.503217639167E+03   -0.50322E+03   -0.10536E+01 10460   0.181E+01    0.311E+00
DAV:   2    -0.503189865836E+03    0.27773E-01   -0.85811E-01 13440   0.515E+00    0.434E+00
DAV:   3    -0.503203153591E+03   -0.13288E-01   -0.84589E-02 12980   0.112E+00    0.486E+00
DAV:   4    -0.503200071091E+03    0.30825E-02   -0.64773E-02 12740   0.140E+00    0.500E+00
DAV:   5    -0.503201950376E+03   -0.18793E-02   -0.15077E-02 11660   0.516E-01    0.530E+00
DAV:   6    -0.503199622123E+03    0.23283E-02   -0.58271E-03 14290   0.489E-01    0.606E+00
DAV:   7    -0.503200859693E+03   -0.12376E-02   -0.14886E-03 12800   0.304E-01    0.636E+00
DAV:   8    -0.503201568289E+03   -0.70860E-03   -0.61951E-04 13250   0.120E-01    0.664E+00
DAV:   9    -0.503201608507E+03   -0.40218E-04   -0.49961E-05  8570   0.317E-02    0.662E+00
DAV:  10    -0.503201805217E+03   -0.19671E-03   -0.24480E-05  7760   0.578E-02    0.679E+00
DAV:  11    -0.503202174133E+03   -0.36892E-03   -0.20491E-04 12700   0.746E-02    0.704E+00
DAV:  12    -0.503201322883E+03    0.85125E-03   -0.59075E-04 13650   0.200E-01    0.625E+00
DAV:  13    -0.503199307726E+03    0.20152E-02   -0.21165E-03 14470   0.310E-01    0.487E+00
DAV:  14    -0.503196701764E+03    0.26060E-02   -0.34874E-03 15050   0.360E-01    0.335E+00
DAV:  15    -0.503196239830E+03    0.46193E-03   -0.61561E-04 13550   0.105E-01    0.304E+00
DAV:  16    -0.503195173295E+03    0.10665E-02   -0.64232E-04 14300   0.126E-01    0.252E+00
DAV:  17    -0.503191984930E+03    0.31884E-02   -0.20014E-03 14490   0.299E-01    0.119E+00
DAV:  18    -0.503189708818E+03    0.22761E-02   -0.13174E-03 14150   0.228E-01    0.402E-01
DAV:  19    -0.503189548432E+03    0.16039E-03   -0.22161E-04 11360   0.785E-02    0.344E-01
DAV:  20    -0.503189111500E+03    0.43693E-03   -0.28986E-05  7700   0.593E-02    0.179E-01
DAV:  21    -0.503188650811E+03    0.46069E-03   -0.16444E-04 10940   0.654E-02    0.253E-02
DAV:  22    -0.503188738512E+03   -0.87700E-04   -0.17012E-05  7250   0.286E-02    0.215E-02
DAV:  23    -0.503188742335E+03   -0.38236E-05   -0.39674E-06  6980   0.194E-02
   1 F= -.50318874E+03 E0= -.50318874E+03  d E =-.300809E-28

Ga4B2O9, as DFT relaxed it:
Cm; a 15.135, b 5.743, c 10.813, α 90.0, β 134.1, γ 90.0
Ga 4b 0.252 0.749 0.501
Ga 2a 0.657 0.000 0.632
Ga 2a 0.328 0.000 0.342
Ga 4b 0.256 0.252 0.009
Ga 2a 0.524 0.000 0.734
Ga 2a 0.509 0.000 0.175
B 2a 0.501 0.500 0.213
B 2a 0.502 0.500 0.777
B 2a 0.738 0.500 0.738
B 2a 0.214 0.500 0.219
O 4b 0.727 0.293 0.663
O 4b 0.267 0.712 0.339
O 2a 0.703 0.000 0.850
O 2a 0.297 0.000 0.148
O 2a 0.624 0.500 0.351
O 2a 0.376 0.500 0.657
O 4b 0.436 0.293 0.140
O 4b 0.568 0.704 0.839
O 2a 0.760 0.500 0.883
O 2a 0.259 0.500 0.134
O 2a 0.636 0.000 0.421
O 2a 0.359 0.000 0.603
O 2a 0.497 0.000 0.533
O 2a 0.082 0.500 0.099
Ga has 4 to 6 O at 1.78–2.07 Å; B has 3 or 4 O at 1.35–1.54 Å.

The relaxation of Ga4B2O9 on the coarser k-mesh, printed by the script:
step   energy/eV  volume/Å³  force/(eV/Å)  pressure/GPa  cycles
   1  -288.18775    339.634        0.1399        -0.451      31
   2  -288.19689    337.602        0.0445        -0.073      13
   3  -288.19829    337.285        0.0574         0.069      12
   4  -288.19959    337.594        0.0077         0.022      12

VASP's OSZICAR for Ga4B2O9, on the final 5×3×3 k-mesh:
       N       E                     dE             d eps       ncg     rms          rms(c)
DAV:   1    -0.288205059997E+03   -0.28821E+03   -0.66698E+00  9248   0.183E+01    0.350E+00
DAV:   2    -0.288198729098E+03    0.63309E-02   -0.72370E-01 11144   0.728E+00    0.444E+00
DAV:   3    -0.288211641795E+03   -0.12913E-01   -0.98563E-02 10672   0.177E+00    0.527E+00
DAV:   4    -0.288212939470E+03   -0.12977E-02   -0.72299E-02 11248   0.496E+00    0.518E+00
DAV:   5    -0.288220432352E+03   -0.74929E-02   -0.45721E-02 10720   0.151E+00    0.527E+00
DAV:   6    -0.288214645808E+03    0.57865E-02   -0.12247E-02 10112   0.150E+00    0.568E+00
DAV:   7    -0.288216347965E+03   -0.17022E-02   -0.47927E-03 11520   0.623E-01    0.597E+00
DAV:   8    -0.288216624720E+03   -0.27675E-03   -0.76937E-04 11592   0.168E-01    0.613E+00
DAV:   9    -0.288216571492E+03    0.53228E-04   -0.11588E-04 10296   0.108E-01    0.595E+00
DAV:  10    -0.288217922781E+03   -0.13513E-02   -0.10301E-03 11032   0.493E-01    0.665E+00
DAV:  11    -0.288218322197E+03   -0.39942E-03   -0.35055E-04 11384   0.153E-01    0.680E+00
DAV:  12    -0.288218318462E+03    0.37351E-05   -0.10522E-04  7024   0.119E-01    0.659E+00
DAV:  13    -0.288218161637E+03    0.15683E-03   -0.37081E-05  7328   0.830E-02    0.641E+00
DAV:  14    -0.288217251395E+03    0.91024E-03   -0.29927E-04 10632   0.269E-01    0.607E+00
DAV:  15    -0.288211127946E+03    0.61234E-02   -0.11069E-02 11568   0.166E+00    0.345E+00
DAV:  16    -0.288208642613E+03    0.24853E-02   -0.55860E-03 12280   0.765E-01    0.250E+00
DAV:  17    -0.288208357139E+03    0.28547E-03   -0.16958E-03 10344   0.209E-01    0.229E+00
DAV:  18    -0.288207786978E+03    0.57016E-03   -0.18393E-04  9592   0.162E-01    0.213E+00
DAV:  19    -0.288207180154E+03    0.60682E-03   -0.12736E-04  9732   0.142E-01    0.188E+00
DAV:  20    -0.288207127700E+03    0.52453E-04   -0.69657E-05  8800   0.393E-02    0.186E+00
DAV:  21    -0.288207100659E+03    0.27041E-04   -0.37332E-06  5844   0.156E-02    0.185E+00
DAV:  22    -0.288207003542E+03    0.97117E-04   -0.15379E-05  6672   0.948E-02    0.181E+00
DAV:  23    -0.288206530792E+03    0.47275E-03   -0.31953E-05  7428   0.794E-02    0.161E+00
DAV:  24    -0.288202136658E+03    0.43941E-02   -0.17409E-03 11132   0.846E-01    0.193E-01
DAV:  25    -0.288201972762E+03    0.16390E-03   -0.26755E-04  9920   0.126E-01    0.127E-01
DAV:  26    -0.288201939429E+03    0.33334E-04   -0.30890E-05  7044   0.476E-02    0.102E-01
DAV:  27    -0.288202011204E+03   -0.71775E-04   -0.36553E-05  6664   0.836E-02    0.117E-01
DAV:  28    -0.288201887540E+03    0.12366E-03   -0.37439E-05  6740   0.954E-02    0.931E-02
DAV:  29    -0.288201823124E+03    0.64417E-04   -0.43174E-05  6492   0.726E-02    0.743E-02
DAV:  30    -0.288201740779E+03    0.82345E-04   -0.17439E-05  5964   0.360E-02    0.462E-02
DAV:  31    -0.288201757748E+03   -0.16970E-04   -0.49843E-06  5160   0.258E-02    0.491E-02
DAV:  32    -0.288201717577E+03    0.40172E-04   -0.24938E-06  5208   0.300E-02    0.377E-02
DAV:  33    -0.288201686951E+03    0.30625E-04   -0.24580E-06  5176   0.813E-03    0.278E-02
DAV:  34    -0.288201681341E+03    0.56103E-05   -0.68565E-07  5144   0.743E-03
   1 F= -.28820168E+03 E0= -.28820168E+03  d E =-.231042E-27

Ga4B6O15, as DFT relaxed it:
R3; a 11.800, b 11.800, c 6.574, α 90.0, β 90.0, γ 120.0
Ga 9b 0.104 0.694 0.607
Ga 3a 0.000 0.000 0.999
B 9b 0.816 0.860 0.682
B 9b 0.137 0.608 0.009
O 9b 0.132 0.845 0.765
O 9b 0.699 0.495 0.806
O 9b 0.487 0.722 0.476
O 9b 0.786 0.489 0.477
O 9b 0.056 0.651 0.072
Ga has 6 O at 1.91–2.02 Å; B has 3 O at 1.35–1.39 Å.

The relaxation of Ga4B6O15 on the coarser k-mesh, printed by the script:
step   energy/eV  volume/Å³  force/(eV/Å)  pressure/GPa  cycles
   1  -233.63551    268.276        0.1037        -0.666      14
   2  -233.64957     262.94        0.1202         0.739      11
   3  -233.66414    263.742        0.0476         0.103      14
   4  -233.66616    264.318        0.0249        -0.174      12
   5  -233.66697    264.318        0.0249        -0.171      15
   6  -233.63691    259.061        0.0619         1.374      13
   7  -233.66722    264.253        0.0124        -0.081      15

VASP's OSZICAR for Ga4B6O15, on the final 4×4×4 k-mesh:
       N       E                     dE             d eps       ncg     rms          rms(c)
DAV:   1    -0.233678510246E+03   -0.23368E+03   -0.48056E+00  3936   0.175E+01    0.215E+00
DAV:   2    -0.233665086250E+03    0.13424E-01   -0.53828E-01  5392   0.681E+00    0.333E+00
DAV:   3    -0.233672423612E+03   -0.73374E-02   -0.66667E-02  4736   0.171E+00    0.332E+00
DAV:   4    -0.233681561011E+03   -0.91374E-02   -0.44717E-02  5120   0.518E+00    0.211E+00
DAV:   5    -0.233679763359E+03    0.17977E-02   -0.37447E-02  5776   0.121E+00    0.921E-01
DAV:   6    -0.233667266992E+03    0.12496E-01   -0.35422E-02  4752   0.319E+00    0.361E-01
DAV:   7    -0.233666994608E+03    0.27238E-03   -0.55344E-03  5464   0.932E-01    0.168E-01
DAV:   8    -0.233667100568E+03   -0.10596E-03   -0.18906E-03  5192   0.267E-01    0.130E-01
DAV:   9    -0.233667237160E+03   -0.13659E-03   -0.45430E-04  4168   0.184E-01    0.133E-01
DAV:  10    -0.233667075830E+03    0.16133E-03   -0.39817E-04  4232   0.442E-01    0.849E-02
DAV:  11    -0.233667057904E+03    0.17926E-04   -0.37984E-04  4848   0.344E-01    0.545E-02
DAV:  12    -0.233667150642E+03   -0.92738E-04   -0.20726E-04  3264   0.138E-01    0.158E-02
DAV:  13    -0.233667191517E+03   -0.40875E-04   -0.51633E-05  3560   0.833E-02    0.114E-02
DAV:  14    -0.233667194100E+03   -0.25827E-05   -0.17511E-05  3120   0.853E-02
   1 F= -.23366719E+03 E0= -.23366719E+03  d E =-.195716E-13

MgGa4O7, as DFT relaxed it:
C2/c; a 12.518, b 8.846, c 5.465, α 90.0, β 104.9, γ 90.0
Mg 4e 0.000 0.720 0.250
Ga 8f 0.854 0.416 0.168
Ga 8f 0.379 0.564 0.288
O 4e 0.000 0.047 0.750
O 8f 0.899 0.259 0.388
O 8f 0.105 0.586 0.132
O 8f 0.301 0.434 0.445
Mg has 5 O at 2.00–2.06 Å; Ga has 4 O at 1.80–1.89 Å.

The relaxation of MgGa4O7 on the coarser k-mesh, printed by the script:
step   energy/eV  volume/Å³  force/(eV/Å)  pressure/GPa  cycles
   1  -230.44047    295.094        0.1371         -0.57      17
   2  -230.46033    292.314        0.0145        -0.023      13

VASP's OSZICAR for MgGa4O7, on the final 5×3×3 k-mesh:
       N       E                     dE             d eps       ncg     rms          rms(c)
DAV:   1    -0.230482297461E+03   -0.23048E+03   -0.59730E+00  5488   0.192E+01    0.515E+00
DAV:   2    -0.230452604277E+03    0.29693E-01   -0.79933E-01  6000   0.964E+00    0.387E+00
DAV:   3    -0.230468358254E+03   -0.15754E-01   -0.21190E-01  6592   0.439E+00    0.328E+00
DAV:   4    -0.230467589610E+03    0.76864E-03   -0.55395E-02  7112   0.252E+00    0.135E+00
DAV:   5    -0.230465761885E+03    0.18277E-02   -0.24610E-02  7272   0.153E+00    0.608E-01
DAV:   6    -0.230465114118E+03    0.64777E-03   -0.51598E-03  7256   0.699E-01    0.187E-01
DAV:   7    -0.230464729539E+03    0.38458E-03   -0.77729E-04  6624   0.265E-01    0.662E-02
DAV:   8    -0.230465090420E+03   -0.36088E-03   -0.18557E-04  6592   0.892E-02    0.973E-02
DAV:   9    -0.230464710948E+03    0.37947E-03   -0.11469E-05  3640   0.501E-02    0.106E-01
DAV:  10    -0.230465155756E+03   -0.44481E-03   -0.58161E-06  3584   0.372E-02    0.130E-01
DAV:  11    -0.230464883376E+03    0.27238E-03   -0.37861E-06  3576   0.282E-02    0.126E-02
DAV:  12    -0.230464893708E+03   -0.10332E-04   -0.36497E-06  3568   0.133E-02    0.280E-03
DAV:  13    -0.230464902713E+03   -0.90048E-05   -0.29768E-06  3536   0.122E-02    0.569E-03
DAV:  14    -0.230464926041E+03   -0.23328E-04   -0.23759E-06  3568   0.769E-03    0.217E-02
DAV:  15    -0.230464904702E+03    0.21339E-04   -0.14604E-06  3544   0.780E-03    0.131E-02
DAV:  16    -0.230464911943E+03   -0.72408E-05   -0.10825E-06  3584   0.708E-03    0.188E-02
DAV:  17    -0.230464901479E+03    0.10464E-04   -0.78679E-07  3504   0.543E-03    0.149E-02
DAV:  18    -0.230464901714E+03   -0.23474E-06   -0.59518E-07  3576   0.514E-03
   1 F= -.23046490E+03 E0= -.23046490E+03  d E =-.903160E-26

B2O3, as DFT relaxed it:
Cmc21; a 7.787, b 4.596, c 4.124, α 90.0, β 90.0, γ 90.0
B 8b 0.664 0.339 0.432
O 4a 0.000 0.750 0.502
O 8b 0.293 0.631 0.580
B has 4 O at 1.38–1.51 Å.

The relaxation of B2O3 on the coarser k-mesh, printed by the script:
step  energy/eV  volume/Å³  force/(eV/Å)  pressure/GPa  cycles
   1  -89.48263      74.31        0.0625        -0.774       8
   2  -89.48444     73.675        0.0291        -0.031       9
   3  -89.48498     73.806        0.0028         0.015       9

VASP's OSZICAR for B2O3, on the final 6×6×6 k-mesh:
       N       E                     dE             d eps       ncg     rms          rms(c)
DAV:   1    -0.894939209184E+02   -0.89494E+02   -0.18401E+00  5272   0.190E+01    0.110E+00
DAV:   2    -0.894844545549E+02    0.94664E-02   -0.88854E-02  6264   0.454E+00    0.586E-01
DAV:   3    -0.894848408078E+02   -0.38625E-03   -0.20104E-02  6680   0.136E+00    0.250E-01
DAV:   4    -0.894852429865E+02   -0.40218E-03   -0.37626E-03  6752   0.135E+00    0.137E-01
DAV:   5    -0.894849181008E+02    0.32489E-03   -0.10006E-03  6608   0.659E-01    0.170E-02
DAV:   6    -0.894849621138E+02   -0.44013E-04   -0.33806E-04  6504   0.132E-01    0.256E-02
DAV:   7    -0.894849564925E+02    0.56214E-05   -0.17008E-05  6088   0.830E-02    0.844E-03
DAV:   8    -0.894849565791E+02   -0.86689E-07   -0.44183E-06  3600   0.267E-02
   1 F= -.89484957E+02 E0= -.89484957E+02  d E =-.512591E-11

GaBO3, as DFT relaxed it:
R-3c; a 4.571, b 4.571, c 14.150, α 90.0, β 90.0, γ 120.0
Ga 6b 0.000 0.000 0.000
B 6a 0.000 0.000 0.250
O 18e 0.000 0.699 0.250
Ga has 6 O at 1.99 Å; B has 3 O at 1.38 Å.

The relaxation of GaBO3 on the coarser k-mesh, printed by the script:
step  energy/eV  volume/Å³  force/(eV/Å)  pressure/GPa  cycles
   1  -95.08805     85.893        0.0493        -1.272      11
   2  -95.09039      85.34        0.0005         0.022      11

VASP's OSZICAR for GaBO3, on the final 7×6×5 k-mesh:
       N       E                     dE             d eps       ncg     rms          rms(c)
DAV:   1    -0.950958228832E+02   -0.95096E+02   -0.22478E+00 15056   0.185E+01    0.219E+00
DAV:   2    -0.950886927950E+02    0.71301E-02   -0.23392E-01 15846   0.724E+00    0.168E+00
DAV:   3    -0.950927867187E+02   -0.40939E-02   -0.40291E-02 19544   0.153E+00    0.145E+00
DAV:   4    -0.950919724702E+02    0.81425E-03   -0.34088E-03 16478   0.501E-01    0.513E-01
DAV:   5    -0.950914241260E+02    0.54834E-03   -0.55628E-04 15860   0.282E-01    0.268E-01
DAV:   6    -0.950899623487E+02    0.14618E-02   -0.15436E-04 17532   0.132E-01    0.384E-01
DAV:   7    -0.950909319275E+02   -0.96958E-03   -0.30651E-05 13420   0.528E-02    0.113E-02
DAV:   8    -0.950909139286E+02    0.17999E-04   -0.21788E-06 10788   0.160E-02    0.191E-03
DAV:   9    -0.950909275906E+02   -0.13662E-04   -0.62721E-07 10308   0.100E-02    0.320E-03
DAV:  10    -0.950909278910E+02   -0.30031E-06   -0.21385E-07 10602   0.586E-03
   1 F= -.95090928E+02 E0= -.95090928E+02  d E =-.548292E-12

MgGaBO4, as DFT relaxed it:
Pnma; a 9.191, b 3.052, c 9.287, α 90.0, β 90.0, γ 90.0
Mg 4c 0.604 0.250 0.814
Ga 4c 0.616 0.250 0.432
B 4c 0.665 0.250 0.129
O 4c 0.009 0.250 0.884
O 4c 0.521 0.250 0.129
O 4c 0.743 0.250 0.999
O 4c 0.742 0.250 0.259
Mg has 6 O at 1.98–2.14 Å; Ga has 6 O at 1.96–2.10 Å; B has 3 O at 1.33–1.40 Å.

The relaxation of MgGaBO4 on the coarser k-mesh, printed by the script:
step   energy/eV  volume/Å³  force/(eV/Å)  pressure/GPa  cycles
   1  -255.10395    263.378        0.1731        -1.418      24
   2  -255.12776    260.502        0.0104        -0.002      12

VASP's OSZICAR for MgGaBO4, on the final 8×3×3 k-mesh:
       N       E                     dE             d eps       ncg     rms          rms(c)
DAV:   1    -0.255161138167E+03   -0.25516E+03   -0.54363E+00  6056   0.178E+01    0.222E+00
DAV:   2    -0.255144251065E+03    0.16887E-01   -0.55535E-01  8272   0.572E+00    0.353E+00
DAV:   3    -0.255151964112E+03   -0.77130E-02   -0.50336E-02  7816   0.129E+00    0.360E+00
DAV:   4    -0.255152356985E+03   -0.39287E-03   -0.52431E-03  8944   0.315E-01    0.415E+00
DAV:   5    -0.255149931005E+03    0.24260E-02   -0.38128E-02  8032   0.151E+00    0.180E+00
DAV:   6    -0.255149511478E+03    0.41953E-03   -0.64414E-03  8960   0.451E-01    0.144E+00
DAV:   7    -0.255148783500E+03    0.72798E-03   -0.12702E-03  9240   0.164E-01    0.999E-01
DAV:   8    -0.255145996201E+03    0.27873E-02   -0.12339E-03  8888   0.152E-01    0.454E-01
DAV:   9    -0.255144935792E+03    0.10604E-02   -0.41977E-04  8504   0.165E-01    0.532E-01
DAV:  10    -0.255145063576E+03   -0.12778E-03   -0.79520E-05  7248   0.820E-02    0.551E-01
DAV:  11    -0.255144982644E+03    0.80933E-04   -0.72427E-04  7992   0.294E-01    0.268E-01
DAV:  12    -0.255145242136E+03   -0.25949E-03   -0.27589E-04  8016   0.116E-01    0.123E-01
DAV:  13    -0.255145460030E+03   -0.21789E-03   -0.15643E-05  4920   0.290E-02    0.939E-02
DAV:  14    -0.255145256733E+03    0.20330E-03   -0.14117E-04  8136   0.117E-01    0.287E-02
DAV:  15    -0.255145292442E+03   -0.35709E-04   -0.17184E-05  4712   0.269E-02    0.186E-02
DAV:  16    -0.255145346320E+03   -0.53878E-04   -0.24519E-06  4224   0.157E-02    0.115E-02
DAV:  17    -0.255145347833E+03   -0.15125E-05   -0.10682E-06  4096   0.116E-02
   1 F= -.25514535E+03 E0= -.25514535E+03  d E =-.136567E-14

Mg2GaBO5, as DFT relaxed it:
Pbam; a 9.197, b 12.217, c 2.962, α 90.0, β 90.0, γ 90.0
Mg 4h 0.501 0.781 0.500
Mg 2b 0.500 0.500 0.500
Mg 2c 0.000 0.500 0.000
Ga 4g 0.739 0.616 0.000
B 4g 0.772 0.860 0.000
O 4g 0.650 0.457 0.000
O 4h 0.609 0.643 0.500
O 4g 0.623 0.858 0.000
O 4h 0.880 0.577 0.500
O 4g 0.849 0.762 0.000
Mg has 6 O at 1.96–2.11 Å; Ga has 6 O at 1.93–2.11 Å; B has 3 O at 1.37–1.39 Å.

The relaxation of Mg2GaBO5 on the coarser k-mesh, printed by the script:
step   energy/eV  volume/Å³  force/(eV/Å)  pressure/GPa  cycles
   1  -319.79868     336.31        0.2358        -1.563      26
   2  -319.82777    332.789        0.0134         0.018      10

VASP's OSZICAR for Mg2GaBO5, on the final 8×3×2 k-mesh:
       N       E                     dE             d eps       ncg     rms          rms(c)
DAV:   1    -0.319914288983E+03   -0.31991E+03   -0.64200E+00  7408   0.168E+01    0.241E+00
DAV:   2    -0.319881493351E+03    0.32796E-01   -0.54337E-01 10016   0.465E+00    0.351E+00
DAV:   3    -0.319888668547E+03   -0.71752E-02   -0.44708E-02  9384   0.992E-01    0.369E+00
DAV:   4    -0.319886889567E+03    0.17790E-02   -0.12339E-02 10464   0.968E-01    0.547E+00
DAV:   5    -0.319885816161E+03    0.10734E-02   -0.18549E-01  9752   0.360E+00    0.540E+00
DAV:   6    -0.319878402911E+03    0.74132E-02   -0.19902E-02  9176   0.105E+00    0.368E+00
DAV:   7    -0.319877703817E+03    0.69909E-03   -0.46255E-03 11032   0.297E-01    0.276E+00
DAV:   8    -0.319877597579E+03    0.10624E-03   -0.40049E-04  9032   0.113E-01    0.242E+00
DAV:   9    -0.319878209453E+03   -0.61187E-03   -0.58053E-04  9784   0.210E-01    0.151E+00
DAV:  10    -0.319874974086E+03    0.32354E-02   -0.41113E-04 10272   0.188E-01    0.256E+00
DAV:  11    -0.319874937564E+03    0.36521E-04   -0.43268E-03  9848   0.565E-01    0.154E+00
DAV:  12    -0.319877055137E+03   -0.21176E-02   -0.62930E-04  9344   0.183E-01    0.671E-01
DAV:  13    -0.319877989511E+03   -0.93437E-03   -0.32156E-04  9648   0.125E-01    0.260E-01
DAV:  14    -0.319878283472E+03   -0.29396E-03   -0.11467E-04  8496   0.673E-02    0.125E-01
DAV:  15    -0.319878648239E+03   -0.36477E-03   -0.17558E-05  5592   0.306E-02    0.290E-02
DAV:  16    -0.319878613930E+03    0.34309E-04   -0.48309E-06  4952   0.203E-02    0.156E-02
DAV:  17    -0.319878599835E+03    0.14095E-04   -0.27843E-06  4928   0.121E-02    0.610E-03
DAV:  18    -0.319878594168E+03    0.56668E-05   -0.11768E-06  4824   0.701E-03
   1 F= -.31987859E+03 E0= -.31987859E+03  d E =-.368588E-22

Mg3B2O6, as DFT relaxed it:
Pnnm; a 4.484, b 5.362, c 8.371, α 90.0, β 90.0, γ 90.0
Mg 4f 0.000 0.500 0.813
Mg 2a 0.500 0.500 0.500
B 4g 0.047 0.244 0.500
O 8h 0.297 0.796 0.140
O 4g 0.251 0.321 0.000
Mg has 6 O at 2.04–2.15 Å; B has 3 O at 1.37–1.39 Å.

The relaxation of Mg3B2O6 on the coarser k-mesh, printed by the script:
step   energy/eV  volume/Å³  force/(eV/Å)  pressure/GPa  cycles
   1  -187.17438    203.967        0.0909        -1.518       8
   2  -187.19239    201.275        0.0124         0.006       9

VASP's OSZICAR for Mg3B2O6, on the final 5×5×3 k-mesh:
       N       E                     dE             d eps       ncg     rms          rms(c)
DAV:   1    -0.187196968993E+03   -0.18720E+03   -0.33197E+00  3488   0.168E+01    0.116E+00
DAV:   2    -0.187196248192E+03    0.72080E-03   -0.81256E-02  4248   0.236E+00    0.666E-01
DAV:   3    -0.187194128519E+03    0.21197E-02   -0.17844E-02  4456   0.807E-01    0.235E-01
DAV:   4    -0.187193758067E+03    0.37045E-03   -0.84221E-04  4328   0.338E-01    0.127E-01
DAV:   5    -0.187193657350E+03    0.10072E-03   -0.11849E-03  4304   0.313E-01    0.300E-02
DAV:   6    -0.187193644829E+03    0.12520E-04   -0.15058E-04  4344   0.154E-01    0.164E-02
DAV:   7    -0.187193650314E+03   -0.54844E-05   -0.21725E-05  3136   0.387E-02
   1 F= -.18719365E+03 E0= -.18719365E+03  d E =-.357872E-23
